# More states and competing phases in DFT: In2Ni3Si3

DFT here is VASP in r²SCAN+rVV10.

Si2Ni, as DFT relaxed it:
Fm-3m; a 5.375, b 5.375, c 5.375, α 90.0, β 90.0, γ 90.0
Si 8c 0.250 0.750 0.750
Ni 4a 0.000 0.000 0.000
Ni has 8 Si at 2.33 Å.

The relaxation of Si2Ni on the coarser k-mesh, printed by the script:
step  energy/eV  volume/Å³  force/(eV/Å)  pressure/GPa  cycles
   1  -30.87808     39.064             0        -0.886      13
   2  -30.87868     38.817             0         0.254      11

VASP's OSZICAR for Si2Ni, on the final 11×11×11 k-mesh:
       N       E                     dE             d eps       ncg     rms          rms(c)
DAV:   1    -0.337597827285E+02   -0.33760E+02   -0.22921E+01  4608   0.174E+02    0.177E+01
DAV:   2    -0.415633194250E+02   -0.78035E+01   -0.15128E+02  4640   0.432E+02    0.254E+01
DAV:   3    -0.311045088532E+02    0.10459E+02   -0.35171E+01  4496   0.269E+02    0.501E+00
DAV:   4    -0.309014061890E+02    0.20310E+00   -0.10089E+00  5680   0.298E+01    0.221E+00
DAV:   5    -0.308950258536E+02    0.63803E-02   -0.18559E-02  5376   0.212E+00    0.191E+00
DAV:   6    -0.308663926231E+02    0.28633E-01   -0.10522E-01  5920   0.850E+00    0.438E-01
DAV:   7    -0.308659389725E+02    0.45365E-03   -0.18421E-02  5904   0.395E+00    0.201E-01
DAV:   8    -0.308656123706E+02    0.32660E-03   -0.11261E-03  5072   0.845E-01    0.900E-02
DAV:   9    -0.308655715804E+02    0.40790E-04   -0.38097E-04  5936   0.497E-01    0.866E-03
DAV:  10    -0.308655766459E+02   -0.50655E-05   -0.10824E-05  5408   0.647E-02    0.805E-03
DAV:  11    -0.308655737049E+02    0.29410E-05   -0.19104E-06  3744   0.398E-02    0.199E-03
DAV:  12    -0.308655726591E+02    0.10458E-05   -0.22229E-07  3728   0.102E-02    0.272E-04
DAV:  13    -0.308655726649E+02   -0.57680E-08   -0.73141E-08  3328   0.178E-03
   1 F= -.30865573E+02 E0= -.30863056E+02  d E =-.503241E-02

SiNi2, as DFT relaxed it:
Pnma; a 4.887, b 3.696, c 7.002, α 90.0, β 90.0, γ 90.0
Si 4c 0.293 0.250 0.614
Ni 4c 0.457 0.250 0.291
Ni 4c 0.327 0.250 0.940
Ni has 5 Si at 2.29–2.64 Å.

The relaxation of SiNi2 on the coarser k-mesh, printed by the script:
step   energy/eV  volume/Å³  force/(eV/Å)  pressure/GPa  cycles
   1  -140.25949    127.837         0.062        -1.841      14
   2  -140.27525    126.479        0.0146        -0.064      20
   3  -140.27554    126.477         0.006         0.077      16

VASP's OSZICAR for SiNi2, on the final 9×7×5 k-mesh:
       N       E                     dE             d eps       ncg     rms          rms(c)
DAV:   1    -0.140745312026E+03   -0.14075E+03   -0.47483E+00 23112   0.433E+01    0.657E+00
DAV:   2    -0.141070861053E+03   -0.32555E+00   -0.43095E+00 16832   0.134E+02    0.997E+00
DAV:   3    -0.140566841499E+03    0.50402E+00   -0.28022E+00 16352   0.132E+02    0.612E+00
DAV:   4    -0.140291118773E+03    0.27572E+00   -0.55801E-01 20880   0.486E+01    0.160E+00
DAV:   5    -0.140311597906E+03   -0.20479E-01   -0.23931E-01 18032   0.156E+01    0.100E+00
DAV:   6    -0.140301155758E+03    0.10442E-01   -0.61549E-02 18336   0.930E+00    0.150E-01
DAV:   7    -0.140302366123E+03   -0.12104E-02   -0.11512E-02 22520   0.190E+00    0.133E-01
DAV:   8    -0.140302458152E+03   -0.92029E-04   -0.98876E-04 21128   0.121E+00    0.488E-02
DAV:   9    -0.140302450522E+03    0.76300E-05   -0.29269E-04 21528   0.516E-01    0.162E-02
DAV:  10    -0.140302453939E+03   -0.34168E-05   -0.11971E-05 10608   0.136E-01
   1 F= -.14030245E+03 E0= -.14028884E+03  d E =-.272190E-01

Si2Ni3, as DFT relaxed it:
Cmcm; a 12.065, b 10.662, c 6.859, α 90.0, β 90.0, γ 90.0
Si 4c 0.000 0.593 0.250
Si 4c 0.000 0.844 0.750
Si 16h 0.152 0.342 0.458
Si 8g 0.618 0.557 0.750
Ni 4a 0.000 0.000 0.500
Ni 8f 0.000 0.234 0.562
Ni 4c 0.000 0.383 0.250
Ni 8g 0.182 0.496 0.750
Ni 8g 0.197 0.247 0.750
Ni 16h 0.672 0.618 0.440
Ni has 5 or 6 Si at 2.24–2.69 Å.

The relaxation of Si2Ni3 on the coarser k-mesh, printed by the script:
step   energy/eV  volume/Å³  force/(eV/Å)  pressure/GPa  cycles
   1  -456.79616    445.566        0.1591        -1.812      18
   2  -456.84979    441.174        0.0362         0.029      19

VASP's OSZICAR for Si2Ni3, on the final 5×4×4 k-mesh:
       N       E                     dE             d eps       ncg     rms          rms(c)
DAV:   1    -0.457492182494E+03   -0.45749E+03   -0.98118E+00 22168   0.759E+01    0.105E+01
DAV:   2    -0.462904466482E+03   -0.54123E+01   -0.14496E+01 16160   0.220E+02    0.269E+01
DAV:   3    -0.456834937074E+03    0.60695E+01   -0.67078E+00 17000   0.138E+02    0.466E+00
DAV:   4    -0.456886321298E+03   -0.51384E-01   -0.13738E+00 21000   0.364E+01    0.427E+00
DAV:   5    -0.456884790369E+03    0.15309E-02   -0.59490E-01 18368   0.264E+01    0.296E+00
DAV:   6    -0.456890769951E+03   -0.59796E-02   -0.23003E-01 23616   0.156E+01    0.149E+00
DAV:   7    -0.456882133791E+03    0.86362E-02   -0.11594E-01 17592   0.167E+01    0.126E+00
DAV:   8    -0.456873606782E+03    0.85270E-02   -0.80774E-02 21560   0.933E+00    0.506E-01
DAV:   9    -0.456875281565E+03   -0.16748E-02   -0.26987E-02 22848   0.209E+00    0.451E-01
DAV:  10    -0.456874348051E+03    0.93351E-03   -0.45830E-03 21640   0.177E+00    0.280E-01
DAV:  11    -0.456873929590E+03    0.41846E-03   -0.16231E-03 19552   0.161E+00    0.131E-01
DAV:  12    -0.456873925418E+03    0.41727E-05   -0.12358E-03 19904   0.111E+00    0.113E-01
DAV:  13    -0.456873877877E+03    0.47541E-04   -0.72584E-04 15456   0.871E-01    0.661E-02
DAV:  14    -0.456873842520E+03    0.35357E-04   -0.28773E-04 19512   0.335E-01    0.383E-02
DAV:  15    -0.456873872321E+03   -0.29802E-04   -0.18304E-04 16120   0.271E-01    0.237E-02
DAV:  16    -0.456873887995E+03   -0.15674E-04   -0.61625E-05 10792   0.201E-01    0.575E-03
DAV:  17    -0.456873896080E+03   -0.80851E-05   -0.10966E-05  7584   0.783E-02
   1 F= -.45687390E+03 E0= -.45684284E+03  d E =-.621184E-01

Si3Ni5, as DFT relaxed it:
C2/c; a 10.416, b 6.484, c 6.098, α 90.0, β 120.6, γ 90.0
Si 4e 0.000 0.098 0.250
Si 8f 0.854 0.563 0.946
Ni 8f 0.070 0.251 0.639
Ni 4d 0.250 0.750 0.000
Ni 8f 0.680 0.591 0.082
Ni has 5 or 6 Si at 2.26–2.65 Å.

The relaxation of Si3Ni5 on the coarser k-mesh, printed by the script:
step   energy/eV  volume/Å³  force/(eV/Å)  pressure/GPa  cycles
   1  -183.95382    178.249        0.0882        -1.268      19
   2   -183.9772    177.168        0.0789         0.066      20
   3  -183.98044    177.118        0.0215         0.371      18
   4  -183.97992    177.431        0.0525         -1.77      26
   5  -183.98098    177.221        0.0067         0.053      25

VASP's OSZICAR for Si3Ni5, on the final 6×6×6 k-mesh:
       N       E                     dE             d eps       ncg     rms          rms(c)
DAV:   1    -0.189836559655E+03   -0.18984E+03   -0.14949E+01 27632   0.246E+02    0.296E+01
DAV:   2    -0.233870958981E+03   -0.44034E+02   -0.19355E+02 20328   0.774E+02    0.579E+01
DAV:   3    -0.197441025373E+03    0.36430E+02   -0.78741E+01 22832   0.437E+02    0.348E+01
DAV:   4    -0.187383183609E+03    0.10058E+02   -0.11619E+01 26665   0.176E+02    0.167E+01
DAV:   5    -0.186334175277E+03    0.10490E+01   -0.36786E+00 30207   0.543E+01    0.146E+01
DAV:   6    -0.184263140016E+03    0.20710E+01   -0.16968E+00 32501   0.764E+01    0.724E+00
DAV:   7    -0.184087905713E+03    0.17523E+00   -0.29733E+00 31072   0.866E+01    0.523E+00
DAV:   8    -0.184011445484E+03    0.76460E-01   -0.13190E+00 31240   0.558E+01    0.254E+00
DAV:   9    -0.183953796752E+03    0.57649E-01   -0.19362E-01 28048   0.245E+01    0.410E-01
DAV:  10    -0.183960720925E+03   -0.69242E-02   -0.80350E-02 24528   0.670E+00    0.228E-01
DAV:  11    -0.183961707390E+03   -0.98647E-03   -0.13895E-02 29552   0.306E+00    0.123E-01
DAV:  12    -0.183961822550E+03   -0.11516E-03   -0.34640E-03 31520   0.166E+00    0.946E-02
DAV:  13    -0.183961859891E+03   -0.37341E-04   -0.89238E-04 32816   0.145E+00    0.770E-02
DAV:  14    -0.183961793905E+03    0.65986E-04   -0.24747E-04 29680   0.624E-01    0.350E-02
DAV:  15    -0.183961770478E+03    0.23427E-04   -0.38085E-05 17560   0.232E-01    0.624E-03
DAV:  16    -0.183961774418E+03   -0.39404E-05   -0.26208E-05 14816   0.162E-01
   1 F= -.18396177E+03 E0= -.18394327E+03  d E =-.370164E-01

Si3Ni2, as DFT relaxed it:
P63/mmc; a 3.646, b 3.646, c 11.065, α 90.0, β 90.0, γ 120.0
Si 4f 0.333 0.667 0.564
Si 2b 0.000 0.000 0.250
Ni 4f 0.333 0.667 0.357
Ni has 7 Si at 2.28–2.41 Å; Si–Si contacts of 2.54 Å.

The relaxation of Si3Ni2 on the coarser k-mesh, printed by the script:
step   energy/eV  volume/Å³  force/(eV/Å)  pressure/GPa  cycles
   1   -105.6095    127.882        0.1868        -0.516      10
   2  -105.62098    127.376        0.0332         0.233      11
   3  -105.62162    127.533         0.003        -0.848      16
   4  -105.62145    127.297        0.0287         0.262      14
   5  -105.62166    127.346        0.0028          0.16      12
   6  -105.62181    127.384        0.0008        -0.078      23

VASP's OSZICAR for Si3Ni2, on the final 11×11×3 k-mesh:
       N       E                     dE             d eps       ncg     rms          rms(c)
DAV:   1    -0.106389126658E+03   -0.10639E+03   -0.43739E+00  7640   0.698E+01    0.849E+00
DAV:   2    -0.107806750911E+03   -0.14176E+01   -0.13907E+01  6936   0.194E+02    0.147E+01
DAV:   3    -0.105578921116E+03    0.22278E+01   -0.52258E+00  6576   0.122E+02    0.208E+00
DAV:   4    -0.105650562628E+03   -0.71642E-01   -0.51174E-01  7624   0.932E+00    0.622E-01
DAV:   5    -0.105649203650E+03    0.13590E-02   -0.23010E-02  7856   0.422E+00    0.263E-01
DAV:   6    -0.105649078856E+03    0.12479E-03   -0.24545E-03  7864   0.117E+00    0.157E-01
DAV:   7    -0.105648948822E+03    0.13003E-03   -0.55287E-04  6616   0.927E-01    0.236E-02
DAV:   8    -0.105648938858E+03    0.99643E-05   -0.68799E-05  6008   0.199E-01    0.660E-03
DAV:   9    -0.105648933689E+03    0.51691E-05   -0.12058E-05  4312   0.607E-02    0.294E-03
DAV:  10    -0.105648932673E+03    0.10157E-05   -0.15016E-06  3440   0.452E-02
   1 F= -.10564893E+03 E0= -.10563884E+03  d E =-.201919E-01

Si5Ni6, as DFT relaxed it:
P21/m; a 5.733, b 3.171, c 14.382, α 90.0, β 93.3, γ 90.0
Si 2e 0.772 0.250 0.572
Si 2e 0.663 0.750 0.716
Si 2e 0.225 0.750 0.663
Si 2e 0.564 0.750 0.936
Si 2e 0.055 0.250 0.880
Ni 2e 0.496 0.250 0.434
Ni 2e 0.147 0.250 0.548
Ni 2e 0.985 0.250 0.720
Ni 2e 0.665 0.250 0.831
Ni 2e 0.292 0.750 0.818
Ni 2e 0.188 0.750 0.995
Ni has 5 or 6 Si at 2.18–2.65 Å; Si–Si contacts of 2.57–2.58 Å.

The relaxation of Si5Ni6 on the coarser k-mesh, printed by the script:
step   energy/eV  volume/Å³  force/(eV/Å)  pressure/GPa  cycles
   1  -245.66936     263.78        0.1574        -1.699      19
   2   -245.6981    262.168        0.0856        -0.705      15
   3  -245.70349    260.863        0.0424         0.253      17
   4  -245.70394    261.157        0.0105        -1.353      17
   5  -245.70273    260.821        0.0434         0.099      18
   6  -245.70353    260.873        0.0098         0.814      20
   7  -245.66176    261.996        0.5332        -0.185      18
   8  -245.70338    260.996        0.0387         0.005      18

VASP's OSZICAR for Si5Ni6, on the final 10×6×3 k-mesh:
       N       E                     dE             d eps       ncg     rms          rms(c)
DAV:   1    -0.249028176392E+03   -0.24903E+03   -0.74524E+00 29752   0.170E+02    0.227E+01
DAV:   2    -0.276868083509E+03   -0.27840E+02   -0.94136E+01 23558   0.590E+02    0.480E+01
DAV:   3    -0.254176718613E+03    0.22691E+02   -0.68938E+01 25424   0.338E+02    0.261E+01
DAV:   4    -0.247567316682E+03    0.66094E+01   -0.85780E+00 30015   0.146E+02    0.131E+01
DAV:   5    -0.246818643549E+03    0.74867E+00   -0.29392E+00 34408   0.471E+01    0.104E+01
DAV:   6    -0.246415293589E+03    0.40335E+00   -0.45697E-01 32821   0.252E+01    0.855E+00
DAV:   7    -0.245997426295E+03    0.41787E+00   -0.31101E-01 34256   0.283E+01    0.587E+00
DAV:   8    -0.245790325546E+03    0.20710E+00   -0.92045E-01 32672   0.643E+01    0.323E+00
DAV:   9    -0.245778092359E+03    0.12233E-01   -0.66729E-01 35008   0.225E+01    0.227E+00
DAV:  10    -0.245743831677E+03    0.34261E-01   -0.70920E-02 34904   0.134E+01    0.113E+00
DAV:  11    -0.245736560102E+03    0.72716E-02   -0.30369E-02 35792   0.543E+00    0.412E-01
DAV:  12    -0.245736827865E+03   -0.26776E-03   -0.10308E-02 30536   0.326E+00    0.251E-01
DAV:  13    -0.245736856214E+03   -0.28349E-04   -0.41835E-03 26592   0.250E+00    0.145E-01
DAV:  14    -0.245736980891E+03   -0.12468E-03   -0.23497E-03 33568   0.165E+00    0.124E-01
DAV:  15    -0.245736814205E+03    0.16669E-03   -0.50173E-04 29168   0.115E+00    0.174E-02
DAV:  16    -0.245736844521E+03   -0.30316E-04   -0.16798E-04 25992   0.312E-01    0.180E-02
DAV:  17    -0.245736846247E+03   -0.17258E-05   -0.17934E-05 14728   0.206E-01
   1 F= -.24573685E+03 E0= -.24572662E+03  d E =-.204606E-01

In7Ni3, as DFT relaxed it:
Im-3m; a 9.146, b 9.146, c 9.146, α 90.0, β 90.0, γ 90.0
In 12d 0.000 0.500 0.250
In 16f 0.160 0.160 0.160
Ni 12e 0.000 0.000 0.356
In has 7 or 8 neighbours at 2.64–3.23 Å; Ni has 9 neighbours at 2.64–2.74 Å.

The relaxation of In7Ni3 on the coarser k-mesh, printed by the script:
step   energy/eV  volume/Å³  force/(eV/Å)  pressure/GPa  cycles
   1  -389.07925    389.151        0.0673        -1.495      14
   2  -389.11153    382.491        0.0076        -0.017      17

VASP's OSZICAR for In7Ni3, on the final 5×5×5 k-mesh:
       N       E                     dE             d eps       ncg     rms          rms(c)
DAV:   1    -0.393669547967E+03   -0.39367E+03   -0.21195E+01  6448   0.108E+02    0.195E+01
DAV:   2    -0.410854616660E+03   -0.17185E+02   -0.98392E+01  5448   0.255E+02    0.557E+01
DAV:   3    -0.388289392051E+03    0.22565E+02   -0.42610E+01  5672   0.165E+02    0.375E+00
DAV:   4    -0.389221644117E+03   -0.93225E+00   -0.59067E+00  6080   0.261E+01    0.317E+00
DAV:   5    -0.389151213178E+03    0.70431E-01   -0.38830E-01  6552   0.959E+00    0.911E-01
DAV:   6    -0.389150212046E+03    0.10011E-02   -0.75961E-02  6408   0.381E+00    0.494E-01
DAV:   7    -0.389152148367E+03   -0.19363E-02   -0.18821E-02  5456   0.250E+00    0.378E-01
DAV:   8    -0.389153454907E+03   -0.13065E-02   -0.46859E-03  6648   0.112E+00    0.432E-01
DAV:   9    -0.389153143324E+03    0.31158E-03   -0.11717E-03  6320   0.771E-01    0.224E-01
DAV:  10    -0.389152928558E+03    0.21477E-03   -0.15423E-03  6032   0.102E+00    0.341E-02
DAV:  11    -0.389152948224E+03   -0.19666E-04   -0.18403E-04  5536   0.210E-01    0.220E-02
DAV:  12    -0.389152916035E+03    0.32189E-04   -0.65665E-06  2352   0.811E-02    0.368E-02
DAV:  13    -0.389152943641E+03   -0.27606E-04   -0.33559E-05  3048   0.232E-01    0.599E-02
DAV:  14    -0.389152990218E+03   -0.46577E-04   -0.93952E-05  4480   0.170E-01    0.136E-01
DAV:  15    -0.389152996110E+03   -0.58915E-05   -0.12501E-05  2424   0.933E-02
   1 F= -.38915300E+03 E0= -.38912920E+03  d E =-.475991E-01

In5Ni, as DFT relaxed it:
Pmma; a 8.599, b 4.182, c 7.313, α 90.0, β 90.0, γ 90.0
In 2e 0.250 0.000 0.439
In 2a 0.000 0.000 0.000
In 2f 0.250 0.500 0.095
In 4j 0.065 0.500 0.689
Ni 2e 0.250 0.000 0.806
In has 7 to 12 neighbours at 2.58–3.37 Å; Ni has 9 neighbours at 2.58–2.97 Å.

The relaxation of In5Ni on the coarser k-mesh, printed by the script:
step   energy/eV  volume/Å³  force/(eV/Å)  pressure/GPa  cycles
   1  -247.73619    268.588        0.1416        -0.947      16
   2  -247.76807    263.251        0.1411        -0.428      18
   3  -247.88343    257.707        0.0558         1.118      20
   4  -247.90315    261.147        0.0837         0.333      13
   5    -247.907    263.755        0.0381        -0.538      16
   6  -247.91044    262.365        0.0166        -0.099      19
   7   -247.9106    262.239        0.0063         -0.08      21
   8  -247.91055    262.331        0.0065        -0.126      20
   9  -247.96649    262.331          0.09        -0.032      14
  10  -247.94829    267.612        0.0821        -1.384      36
  11  -248.00265    262.366        0.0807         0.659      19
  12  -247.82615    262.366        0.1506         0.159      19
  13  -247.81706    257.152        0.1368         1.595      19
  14  -247.90975    261.445         0.043         -0.12      12
  15  -247.91001    260.807        0.0132         0.192      18
  16  -247.91063    261.172        0.0112         0.203      19
  17  -247.90947    262.772        0.0242        -0.193      22
  18   -247.9109     261.83        0.0177         0.025      13
  19  -247.96672     261.83        0.0905         0.003      24
  20  -247.95249    267.101        0.0861        -1.141      36
  21  -248.00239    262.028        0.0254         0.211      19
  22  -248.00781    262.845        0.0211         0.398      16
  23  -248.00232    265.208        0.0098        -0.708      21
  24  -248.00753    263.813        0.0169        -0.467      17
  25  -248.00805    263.335        0.0199         -0.14      18
  26  -248.00838    263.024        0.0168        -0.085      20

VASP's OSZICAR for In5Ni, on the final 8×5×4 k-mesh:
       N       E                     dE             d eps       ncg     rms          rms(c)
DAV:   1    -0.347177485825E+03   -0.34718E+03   -0.59504E+02 15120   0.718E+02    0.551E+01
DAV:   2    -0.280823163393E+03    0.66354E+02   -0.66737E+02 14490   0.570E+02    0.741E+01
DAV:   3    -0.270886803765E+03    0.99364E+01   -0.59407E+02 14565   0.377E+02    0.259E+01
DAV:   4    -0.265117982082E+03    0.57688E+01   -0.50264E+01 18900   0.941E+01    0.260E+01
DAV:   5    -0.258745964714E+03    0.63720E+01   -0.30172E+00 18900   0.461E+01    0.217E+01
DAV:   6    -0.247987708029E+03    0.10758E+02   -0.16029E+01 17535   0.128E+02    0.323E+00
DAV:   7    -0.248005892547E+03   -0.18185E-01   -0.30321E+00 18225   0.177E+01    0.311E+00
DAV:   8    -0.248064819404E+03   -0.58927E-01   -0.89782E-01 18900   0.157E+01    0.536E+00
DAV:   9    -0.248329485128E+03   -0.26467E+00   -0.29002E+00 17940   0.344E+01    0.505E+00
DAV:  10    -0.248201521442E+03    0.12796E+00   -0.18151E-01 17850   0.695E+00    0.424E+00
DAV:  11    -0.248101660519E+03    0.99861E-01   -0.65787E-02 18450   0.529E+00    0.308E+00
DAV:  12    -0.248010422018E+03    0.91239E-01   -0.32836E-01 18045   0.117E+01    0.303E-01
DAV:  13    -0.248017347206E+03   -0.69252E-02   -0.26713E-02 18300   0.234E+00    0.293E-01
DAV:  14    -0.248017566102E+03   -0.21890E-03   -0.18736E-03 17310   0.737E-01    0.354E-01
DAV:  15    -0.248017734189E+03   -0.16809E-03   -0.33792E-04 18900   0.346E-01    0.296E-01
DAV:  16    -0.248029682636E+03   -0.11948E-01   -0.30867E-02 18180   0.373E+00    0.115E+00
DAV:  17    -0.248019588831E+03    0.10094E-01   -0.12222E-02 18225   0.238E+00    0.545E-01
DAV:  18    -0.248017614078E+03    0.19748E-02   -0.86824E-03 14220   0.165E+00    0.201E-01
DAV:  19    -0.248017725908E+03   -0.11183E-03   -0.45244E-04 17940   0.188E-01    0.211E-01
DAV:  20    -0.248017723400E+03    0.25076E-05   -0.56794E-05 10890   0.132E-01    0.213E-01
DAV:  21    -0.248017730185E+03   -0.67846E-05   -0.43235E-06  7140   0.762E-02    0.205E-01
DAV:  22    -0.248017785006E+03   -0.54821E-04   -0.14177E-04 11910   0.245E-01    0.200E-01
DAV:  23    -0.248017738992E+03    0.46014E-04   -0.40495E-05 10500   0.141E-01    0.191E-01
DAV:  24    -0.248017726630E+03    0.12362E-04   -0.23133E-05 10710   0.961E-02    0.190E-01
DAV:  25    -0.248017730725E+03   -0.40947E-05   -0.13823E-06  6750   0.402E-02    0.186E-01
DAV:  26    -0.248017727937E+03    0.27880E-05   -0.10758E-06  6750   0.304E-02
   1 F= -.24801773E+03 E0= -.24800841E+03  d E =-.186348E-01

In3Ni2, as DFT relaxed it:
P-3m1; a 4.379, b 4.379, c 5.242, α 90.0, β 90.0, γ 120.0
In 2d 0.667 0.333 0.353
In 1a 0.000 0.000 0.000
Ni 2d 0.667 0.333 0.858
In has 11 or 12 neighbours at 2.60–3.13 Å; Ni has 8 neighbours at 2.60–2.76 Å.

The relaxation of In3Ni2 on the coarser k-mesh, printed by the script:
step  energy/eV  volume/Å³  force/(eV/Å)  pressure/GPa  cycles
   1  -92.59957     88.185         0.082        -1.486      13
   2  -92.60699     86.997        0.0043         0.442      12
   3  -92.60706     87.278        0.0043        -0.196      16
   4  -92.60719     87.188        0.0012        -0.212      17
   5   -92.6066     86.618        0.0073         0.785      11
   6   -92.6072     87.067        0.0008        -0.046      22

VASP's OSZICAR for In3Ni2, on the final 9×9×7 k-mesh:
       N       E                     dE             d eps       ncg     rms          rms(c)
DAV:   1    -0.101240181889E+03   -0.10124E+03   -0.32382E+01 11800   0.234E+02    0.304E+01
DAV:   2    -0.121480050602E+03   -0.20240E+02   -0.14014E+02  9648   0.582E+02    0.370E+01
DAV:   3    -0.940698846337E+02    0.27410E+02   -0.55235E+01  9584   0.399E+02    0.119E+01
DAV:   4    -0.925548670565E+02    0.15150E+01   -0.36293E+00 11824   0.871E+01    0.319E+00
DAV:   5    -0.925775798401E+02   -0.22713E-01   -0.94323E-01 13432   0.221E+01    0.209E+00
DAV:   6    -0.925911314887E+02   -0.13552E-01   -0.12969E-01 13936   0.649E+00    0.263E+00
DAV:   7    -0.925716253435E+02    0.19506E-01   -0.36462E-02 14288   0.624E+00    0.298E+00
DAV:   8    -0.925755578867E+02   -0.39325E-02   -0.21715E-02 14336   0.478E+00    0.409E+00
DAV:   9    -0.925730489109E+02    0.25090E-02   -0.91504E-03 13704   0.370E+00    0.478E+00
DAV:  10    -0.925735777399E+02   -0.52883E-03   -0.95316E-04 14344   0.126E+00    0.540E+00
DAV:  11    -0.925738335276E+02   -0.25579E-03   -0.16278E-04 14240   0.295E-01    0.589E+00
DAV:  12    -0.925732817049E+02    0.55182E-03   -0.41433E-04 12888   0.858E-01    0.432E+00
DAV:  13    -0.925727763403E+02    0.50536E-03   -0.35680E-04 14352   0.684E-01    0.301E+00
DAV:  14    -0.925724443748E+02    0.33197E-03   -0.39283E-04 14024   0.751E-01    0.156E+00
DAV:  15    -0.925723626792E+02    0.81696E-04   -0.26181E-04 14248   0.554E-01    0.499E-01
DAV:  16    -0.925723778094E+02   -0.15130E-04   -0.74431E-05 14112   0.244E-01    0.945E-02
DAV:  17    -0.925723857837E+02   -0.79742E-05   -0.58364E-06  7736   0.868E-02    0.282E-02
DAV:  18    -0.925723935363E+02   -0.77526E-05   -0.18608E-06  5352   0.631E-02    0.468E-03
DAV:  19    -0.925723950921E+02   -0.15557E-05   -0.12321E-06  5368   0.435E-02    0.266E-03
DAV:  20    -0.925723941323E+02    0.95976E-06   -0.79011E-07  4992   0.346E-02
   1 F= -.92572394E+02 E0= -.92567959E+02  d E =-.887067E-02

InNi, as DFT relaxed it:
P6/mmm; a 5.196, b 5.196, c 4.319, α 90.0, β 90.0, γ 120.0
In 2d 0.667 0.333 0.500
In 1a 0.000 0.000 0.000
Ni 3f 0.000 0.500 0.000
In has 6 or 9 neighbours at 2.60–3.00 Å; Ni has 10 neighbours at 2.60–2.63 Å.

The relaxation of InNi on the coarser k-mesh, printed by the script:
step   energy/eV  volume/Å³  force/(eV/Å)  pressure/GPa  cycles
   1  -105.10154    102.874             0        -2.159      14
   2  -105.11443    100.979             0         0.029      19

VASP's OSZICAR for InNi, on the final 8×8×8 k-mesh:
       N       E                     dE             d eps       ncg     rms          rms(c)
DAV:   1    -0.106480307491E+03   -0.10648E+03   -0.62875E+00 11664   0.673E+01    0.111E+01
DAV:   2    -0.109982078874E+03   -0.35018E+01   -0.37640E+01  9812   0.216E+02    0.214E+01
DAV:   3    -0.104960543425E+03    0.50215E+01   -0.93772E+00  9784   0.141E+02    0.203E+00
DAV:   4    -0.105118238950E+03   -0.15770E+00   -0.73343E-01 10992   0.156E+01    0.163E+00
DAV:   5    -0.105121184116E+03   -0.29452E-02   -0.58374E-02 11688   0.552E+00    0.391E-01
DAV:   6    -0.105121815092E+03   -0.63098E-03   -0.79269E-03 11976   0.182E+00    0.991E-02
DAV:   7    -0.105121945899E+03   -0.13081E-03   -0.90169E-04 11456   0.101E+00    0.556E-02
DAV:   8    -0.105122101482E+03   -0.15558E-03   -0.20227E-04 10648   0.479E-01    0.234E-02
DAV:   9    -0.105122089725E+03    0.11758E-04   -0.60388E-05 11264   0.273E-01    0.877E-03
DAV:  10    -0.105122082567E+03    0.71574E-05   -0.65886E-06  6080   0.804E-02    0.698E-03
DAV:  11    -0.105122080400E+03    0.21673E-05   -0.19103E-06  4936   0.577E-02    0.171E-03
DAV:  12    -0.105122081565E+03   -0.11649E-05   -0.93123E-07  4424   0.400E-02
   1 F= -.10512208E+03 E0= -.10511271E+03  d E =-.187390E-01

Further known sources of error: the mesh of k-points or wave vectors; an incomplete relaxation.
